# The study of a defect for S1: Ag4B2OF8

Its self-consistent runs, the preliminary ones and those for corrections included. Energies and band edges depend on the cutoff and k-points, and different programs and functionals share no zero. A gap that is reported also takes in k-points off these meshes
| Program | Functional | Cutoff (eV) | Cell | Å³/atom | k-points | Energy (eV) | Band edges on its mesh (eV) | Pressure (GPa) | Largest force (eV/Å) |
| --- | --- | --- | --- | --- | --- | --- | --- | --- | --- |
| Our DFT code | r2scan+rvv10 | 500 | Ag8B4O2F16 | 12.486 | 12 | −75539.56147 | 7.0247 8.5285 | −0.113 | 0.0752 |
| Our DFT code | r2scan+rvv10 | 500 | Ag8B4O2F16 | 12.478 | 12 | −75539.56317 | 7.0458 8.5397 | −0.001 | 0.0003 |
| Our DFT code | r2scan+rvv10 | 500 | Ag8B4O2F16 | 12.478 | 38 | −75539.56318 | 7.0315 8.5397 | −0.001 | 0.0002 |
| Our DFT code | r2scan (the frozen core as stored) | 500 | Ag8B4O2F16 | 12.478 | 12 | −75560.51430 | 7.0642 8.5975 | 1.339 | 0.0726 |
| Our DFT code | r2scan (the frozen core as stored) | 500 | Ag8B4O2F16 | 12.478 | 38 | −75560.51431 | 7.0467 8.5975 | 1.339 | 0.0726 |
| Our DFT code | r2scan (the frozen core as stored) | 500 | Ag8B4O2F16 | 12.478 | 38 | −75560.51431 | 7.0467 8.5975 |  |  |
| Our DFT code | hse06 (the frozen core as stored) | 500 | Ag8B4O2F16 | 12.478 | 9 | −75447.07869 | 6.2898 9.0109 |  |  |
| Our DFT code | r2scan (the frozen core as stored) | 500 | Ag8B4O2F16 | 12.478 | 20 | −75560.51431 | 7.0642 8.5975 | 1.339 | 0.0726 |
| VASP | r2scan | 420 | Ag8B4O2F16 | 12.478 | 20 | −322.40228 |  | −2.872 | 0.1915 |
| VASP | r2scan+rvv10 | 420 | Ag8B4O2F16 | 12.478 | 20 | −314.89638 |  | −4.180 | 0.2293 |
| Our DFT code | r2scan | 500 | Ag8B4O2F16 | 12.478 | 12 | −75560.50772 | 7.0673 8.6000 | 1.377 | 0.0627 |
| Our DFT code | r2scan | 500 | Ag8B4O2F16 | 12.478 | 38 | −75560.50774 | 7.0499 8.6000 | 1.377 | 0.0628 |
| Our DFT code | r2scan | 500 | Ag8B4O2F16 | 12.478 | 12 | −75560.50772 | 7.0673 8.6000 |  |  |
| Our DFT code | r2scan | 500 | Ag8B4O2F16 | 12.478 | 17 | −75560.50783 | 7.0498 8.6000 |  |  |
| VASP | r2scan+rvv10 | 420 | Ag1 | 17.278 | 104 | −21.03347 |  | −1.804 | 0.0000 |
| VASP | r2scan+rvv10 | 420 | B12 | 7.224 | 32 | −87.84934 |  | 0.041 | 0.0627 |
| VASP | r2scan+rvv10 (spin) | 420 | O2 | 764.940 | 1 | −11.34130 |  | −0.025 | 1.5171 |
| Our DFT code | r2scan+rvv10 (spin) | 500 | Ag2F1 | 14.834 | 31 | −16013.42476 |  | −1.938 | 0.1525 |
| Our DFT code | r2scan+rvv10 | 500 | Ag2F1 | 14.502 | 50 | −16013.42735 |  | 0.021 | 0.0192 |
| Our DFT code | r2scan+rvv10 (spin) | 420 | Ag2F1 | 14.502 | 100 | −16013.42838 |  | −0.013 | 0.0201 |
| Our DFT code | r2scan+rvv10 | 420 | Ag2F1 | 14.502 | 100 | −16013.42838 |  | −0.023 | 0.0136 |
| Our DFT code | r2scan+rvv10 (spin) | 420 | Ag4F2 | 14.502 | 134 | −32026.85676 |  | −0.013 | 0.0215 |
| Our DFT code | r2scan+rvv10 | 500 | Ag2F1 | 14.502 | 564 | −16013.44363 |  | −0.039 | 0.0194 |
| Our DFT code | r2scan+rvv10 (spin) | 420 | Ag2F1 | 14.502 | 100 | −16012.21775 |  | 2.422 | 0.0049 |
| Our DFT code | r2scan+rvv10 (spin) | 500 | Ag4O4 | 13.552 | 28 | −32672.83691 | 11.3454 11.5753 | −1.983 | 0.1162 |
| Our DFT code | r2scan+rvv10 | 500 | Ag4O4 | 13.181 | 28 | −32672.85927 | 11.8940 12.1087 | 0.150 | 0.0118 |
| Our DFT code | r2scan+rvv10 | 500 | Ag4O4 | 13.181 | 118 | −32672.85632 | 11.8952 12.0523 | 0.158 | 0.0086 |
| Our DFT code | r2scan+rvv10 | 500 | Ag4O4 | 13.181 | 100 | −32672.85623 | 11.8952 12.0347 | 0.158 | 0.0086 |
| Our DFT code | r2scan+rvv10 (spin) | 420 | Ag4O4 | 13.181 | 39 | −32672.49063 |  | 1.102 | 0.3956 |
| Our DFT code | r2scan+rvv10 | 420 | Ag4O4 | 13.181 | 39 | −32672.82127 | 11.8957 12.1129 | 0.184 | 0.0079 |
| Our DFT code | r2scan+rvv10 (spin) | 500 | Ag4B4F16 | 11.825 | 12 | −43998.84650 | 4.1998 7.8505 | −1.244 | 0.0607 |
| Our DFT code | r2scan+rvv10 | 500 | Ag4B4F16 | 11.391 | 10 | −43998.90793 | 4.7694 8.4116 | 0.079 | 0.0386 |
| Our DFT code | r2scan+rvv10 | 500 | Ag4B4F16 | 11.400 | 10 | −43998.90860 | 4.7611 8.3976 | 0.014 | 0.0025 |
| Our DFT code | r2scan+rvv10 | 500 | Ag4B4F16 | 11.400 | 36 | −43998.90863 | 4.7611 8.3976 | 0.015 | 0.0025 |
| Our DFT code | r2scan+rvv10 (spin) | 500 | Ag6B12O24 | 9.866 | 8 | −61147.13118 | 7.4090 7.4564 | −1.535 | 0.3052 |
| Our DFT code | r2scan+rvv10 (spin) | 500 | Ag6B12O24 | 9.763 | 9 | −61147.18673 | 7.6326 7.7564 | −0.016 | 0.0275 |
| Our DFT code | r2scan+rvv10 (spin) | 500 | Ag6B12O24 | 9.763 | 31 | −61147.18692 | 7.6319 7.7562 | −0.017 | 0.0278 |
| Our DFT code | r2scan+rvv10 | 420 | Ag6B12O24 | 9.763 | 9 | −61145.98240 |  | 0.297 | 0.2183 |
| Our DFT code | r2scan+rvv10 (spin) | 420 | Ag6B12O24 | 9.763 | 9 | −61147.05362 | 7.6327 7.7555 | −0.010 | 0.0270 |
| Our DFT code | r2scan+rvv10 (spin) | 420 | Ag6B12O24 | 9.763 | 9 | −61147.03300 | 7.6701 7.7722 | −0.019 | 0.0312 |
| Our DFT code | r2scan+rvv10 (spin) | 420 | Ag6B12O24 | 9.763 | 15 | −61147.11231 | 7.5423 8.2736 | −0.028 | 0.0525 |
| Our DFT code | r2scan+rvv10 (spin) | 500 | Ag6B12O24 | 9.763 | 50 | −61147.24543 | 7.5444 8.2624 | −0.033 | 0.0524 |
| Our DFT code | r2scan+rvv10 (spin) | 500 | Ag5F4 | 14.809 | 25 | −41246.43460 |  | −2.077 | 0.1605 |
| Our DFT code | r2scan+rvv10 | 500 | Ag5F4 | 14.059 | 36 | −41246.52889 |  | −0.078 | 0.0221 |
| Our DFT code | r2scan+rvv10 (spin) | 420 | Ag5F4 | 14.059 | 69 | −41246.49918 |  | −0.047 | 0.0191 |
| Our DFT code | r2scan+rvv10 | 420 | Ag5F4 | 14.059 | 69 | −41246.49918 |  | −0.047 | 0.0193 |
| Our DFT code | r2scan+rvv10 (spin) | 420 | Ag5F4 | 14.059 | 69 | −41246.49918 |  | −0.048 | 0.0192 |
| Our DFT code | r2scan+rvv10 (spin) | 420 | Ag5F4 | 14.059 | 69 | −41246.49918 |  | −0.047 | 0.0193 |
| Our DFT code | r2scan+rvv10 (spin) | 420 | Ag10F8 | 14.059 | 73 | −82492.99807 |  | −0.052 | 0.0176 |
| Our DFT code | r2scan+rvv10 | 420 | Ag5F4 | 14.059 | 82 | −41246.49904 |  | −0.047 | 0.0179 |
| Our DFT code | r2scan+rvv10 (spin) | 420 | Ag5F4 | 14.059 | 69 | −41246.49918 |  | −0.047 | 0.0192 |
| Our DFT code | r2scan+rvv10 | 500 | Ag5F4 | 14.059 | 205 | −41246.53405 |  | −0.074 | 0.0206 |
| Our DFT code | r2scan+rvv10 (spin) | 420 | Ag5F4 | 14.059 | 69 | −41245.81214 |  | 0.339 | 0.3075 |
| Our DFT code | r2scan+rvv10 (spin) | 500 | Ag12B12O12F24 | 11.989 | 8 | −119378.90548 | 5.5383 8.2747 | −2.372 | 0.1369 |
| Our DFT code | r2scan+rvv10 | 500 | Ag12B12O12F24 | 11.348 | 6 | −119379.32056 | 6.4139 9.1197 | −0.014 | 0.0217 |
| Our DFT code | r2scan+rvv10 | 500 | Ag12B12O12F24 | 11.348 | 21 | −119379.32053 | 6.4172 9.1197 | −0.013 | 0.0217 |

Its other runs
| Program | Run | Functional | Cutoff or basis | Atoms | k-mesh | Charge | Energy (eV) | Levels round the gap (eV) |
| --- | --- | --- | --- | --- | --- | --- | --- | --- |
| VASP | supercell | pbesol | 420 eV | 120 | one point |  | −600.63602 | 2.473 2.474 3.893 4.645 |
| VASP | supercell | pbesol | 420 eV | 119 | one point | -1 | −594.37234 | 2.449 2.502 3.871 4.540 |
| VASP | supercell | pbesol | 420 eV | 119 | one point | -1 | −594.62595 | 2.382 2.426 3.805 4.511 |
| VASP | supercell | pbesol | 420 eV | 119 | one point | -1 | −594.62494 | 2.382 2.435 3.811 4.514 |
| VASP | supercell | pbesol | 420 eV | 119 | one point | -1 | −594.62648 | 2.383 2.429 3.807 4.513 |
| VASP | supercell | pbesol | 420 eV | 119 | one point | -1 | −594.98436 | 2.282 2.299 3.738 4.501 |
| VASP | supercell | pbesol | 420 eV | 119 | one point | +1 | −599.31311 | 1.978 1.993 2.046 3.654 |
| VASP | supercell | pbesol | 420 eV | 119 | one point | +1 | −599.31125 | 1.984 1.998 2.052 3.659 |
| VASP | supercell | pbesol | 420 eV | 119 | one point | +1 | −599.27982 | 1.984 1.993 2.052 3.657 |
| VASP | supercell | pbesol | 420 eV | 119 | one point |  | −597.22492 | 2.107 2.119 3.686 4.498; 2.105 2.143 2.190 3.704 |
| VASP | supercell | pbesol | 420 eV | 119 | one point |  | −597.22695 | 2.104 2.116 3.683 4.497; 2.100 2.140 2.186 3.701 |
| VASP | supercell | r2scan+rvv10 | 420 eV | 120 | one point |  | −1259.69099 | 2.224 2.292 4.059 4.831 |
| VASP | supercell | r2scan+rvv10 | 420 eV | 119 | one point | -1 | −1235.75608 | 2.035 2.094 3.891 4.672 |
